# More states and competing phases in DFT: AlAsXeO5

DFT here is VASP in r²SCAN+rVV10.

S36, as DFT relaxed it:
P1; a 5.532, b 9.588, c 25.530, α 91.7, β 92.9, γ 90.1
Al 0.148 0.812 0.486
Al 0.267 0.183 0.999
Al 0.237 0.839 0.866
Al 0.678 0.655 0.619
Al 0.648 0.312 0.486
Al 0.768 0.683 0.999
Al 0.737 0.339 0.866
Al 0.178 0.155 0.619
As 0.647 0.645 0.485
As 0.768 0.350 0.000
As 0.736 0.672 0.865
As 0.179 0.822 0.620
As 0.148 0.145 0.485
As 0.268 0.850 0.000
As 0.236 0.172 0.865
As 0.679 0.322 0.620
Xe 0.132 0.811 0.248
Xe 0.297 0.528 0.122
Xe 0.639 0.964 0.365
Xe 0.490 0.253 0.246
Xe 0.803 0.027 0.124
Xe 0.093 0.472 0.359
Xe 0.708 0.997 0.742
Xe 0.207 0.497 0.742
O 0.661 0.649 0.551
O 0.757 0.013 0.956
O 0.252 0.844 0.934
O 0.018 0.270 0.022
O 0.529 0.270 0.022
O 0.773 0.514 0.022
O 0.898 0.225 0.462
O 0.387 0.225 0.462
O 0.144 0.980 0.462
O 0.157 0.481 0.528
O 0.752 0.677 0.931
O 0.669 0.985 0.576
O 0.165 0.817 0.554
O 0.428 0.742 0.643
O 0.939 0.742 0.642
O 0.184 0.987 0.643
O 0.487 0.752 0.842
O 0.976 0.752 0.842
O 0.731 0.508 0.842
O 0.247 0.509 0.909
O 0.162 0.150 0.551
O 0.258 0.513 0.956
O 0.753 0.345 0.934
O 0.518 0.770 0.022
O 0.029 0.770 0.022
O 0.272 0.014 0.022
O 0.398 0.725 0.462
O 0.887 0.725 0.463
O 0.641 0.480 0.462
O 0.658 0.982 0.529
O 0.251 0.177 0.931
O 0.168 0.485 0.576
O 0.664 0.317 0.554
O 0.928 0.242 0.642
O 0.439 0.242 0.642
O 0.684 0.486 0.643
O 0.987 0.252 0.842
O 0.476 0.252 0.842
O 0.231 0.008 0.842
O 0.746 0.009 0.909
Al has 4 O at 1.73–1.74 Å; As has 4 O at 1.67 Å; O–O contacts of 1.21 Å.

The relaxation of S36 on the coarser k-mesh, printed by the script:
step   energy/eV  volume/Å³  force/(eV/Å)  pressure/GPa  cycles
   1  -689.32519   1362.766         0.328          0.77      23
   2  -689.32131   1347.337        0.3356         0.987      14
   3  -689.38619   1356.961        0.0736         0.133      13
   4  -689.39104   1351.891        0.0312        -0.009      15

VASP's OSZICAR for S36, on the final 4×3×1 k-mesh:
       N       E                     dE             d eps       ncg     rms          rms(c)
DAV:   1     0.876849513353E+04    0.87685E+04   -0.16667E+05 14745   0.438E+03
DAV:   2     0.170963286755E+04   -0.70589E+04   -0.64204E+04 10875   0.152E+03
DAV:   3    -0.528243371166E+03   -0.22379E+04   -0.21010E+04 11910   0.398E+02
DAV:   4    -0.838588005384E+03   -0.31034E+03   -0.30279E+03 11610   0.164E+02
DAV:   5    -0.856867192801E+03   -0.18279E+02   -0.18095E+02 12495   0.508E+01
DAV:   6    -0.857525078170E+03   -0.65789E+00   -0.65419E+00 12165   0.821E+00    0.503E+01
DAV:   7    -0.703308646629E+03    0.15422E+03   -0.27952E+01 15000   0.303E+01    0.344E+01
DAV:   8    -0.689087281329E+03    0.14221E+02   -0.12148E+02 15120   0.449E+01    0.171E+01
DAV:   9    -0.689082311182E+03    0.49701E-02   -0.94633E+00 12810   0.116E+01    0.124E+01
DAV:  10    -0.689089841975E+03   -0.75308E-02   -0.14358E+00 14205   0.651E+00    0.740E+00
DAV:  11    -0.689368507057E+03   -0.27867E+00   -0.96255E-01 11970   0.445E+00    0.141E+00
DAV:  12    -0.689390925188E+03   -0.22418E-01   -0.17637E-01 11310   0.168E+00    0.851E-01
DAV:  13    -0.689391921559E+03   -0.99637E-03   -0.32738E-02 13695   0.739E-01    0.397E-01
DAV:  14    -0.689393042818E+03   -0.11213E-02   -0.69189E-03 13740   0.315E-01    0.245E-01
DAV:  15    -0.689394265191E+03   -0.12224E-02   -0.34318E-03 12015   0.233E-01    0.856E-02
DAV:  16    -0.689394340984E+03   -0.75794E-04   -0.87582E-04 11310   0.114E-01    0.625E-02
DAV:  17    -0.689394241070E+03    0.99914E-04   -0.37760E-04 11595   0.922E-02    0.253E-02
DAV:  18    -0.689394195834E+03    0.45236E-04   -0.14244E-04 10020   0.388E-02    0.200E-02
DAV:  19    -0.689394076244E+03    0.11959E-03   -0.64866E-05  8400   0.441E-02    0.139E-02
DAV:  20    -0.689393965572E+03    0.11067E-03   -0.13803E-04  9225   0.443E-02    0.134E-02
DAV:  21    -0.689393933296E+03    0.32275E-04   -0.97523E-05  8325   0.325E-02    0.887E-03
DAV:  22    -0.689393922123E+03    0.11173E-04   -0.31516E-05  8040   0.203E-02
   1 F= -.68939392E+03 E0= -.68939392E+03  d E =-.803137E-34  mag=     8.0000

S32, as DFT relaxed it:
P1; a 5.532, b 9.596, c 25.522, α 90.6, β 91.3, γ 90.0
Al 0.181 0.821 0.486
Al 0.740 0.669 0.999
Al 0.226 0.832 0.867
Al 0.695 0.658 0.619
Al 0.680 0.322 0.486
Al 0.240 0.169 0.999
Al 0.726 0.332 0.867
Al 0.195 0.158 0.619
As 0.681 0.655 0.485
As 0.240 0.836 0.000
As 0.725 0.666 0.866
As 0.195 0.825 0.620
As 0.180 0.155 0.485
As 0.740 0.336 0.000
As 0.226 0.166 0.866
As 0.695 0.325 0.620
Xe 0.682 0.281 0.247
Xe 0.761 0.009 0.120
Xe 0.185 0.493 0.357
Xe 0.746 0.710 0.238
Xe 0.239 0.498 0.128
Xe 0.659 0.982 0.365
Xe 0.710 0.995 0.743
Xe 0.210 0.495 0.743
O 0.688 0.656 0.551
O 0.736 0.001 0.957
O 0.233 0.834 0.935
O 0.487 0.755 0.023
O 0.998 0.755 0.023
O 0.243 0.999 0.023
O 0.433 0.735 0.463
O 0.923 0.736 0.463
O 0.679 0.491 0.463
O 0.185 0.489 0.529
O 0.733 0.667 0.931
O 0.690 0.990 0.576
O 0.188 0.823 0.554
O 0.442 0.744 0.643
O 0.953 0.744 0.643
O 0.197 0.988 0.642
O 0.478 0.746 0.843
O 0.967 0.746 0.843
O 0.723 0.502 0.843
O 0.230 0.500 0.909
O 0.187 0.157 0.551
O 0.236 0.501 0.957
O 0.733 0.334 0.935
O 0.988 0.255 0.023
O 0.498 0.255 0.023
O 0.742 0.499 0.023
O 0.933 0.236 0.463
O 0.422 0.236 0.463
O 0.178 0.991 0.463
O 0.685 0.989 0.529
O 0.233 0.167 0.931
O 0.190 0.490 0.576
O 0.688 0.323 0.554
O 0.942 0.244 0.642
O 0.453 0.244 0.643
O 0.698 0.488 0.642
O 0.979 0.246 0.843
O 0.468 0.246 0.843
O 0.223 0.002 0.843
O 0.730 0.000 0.909
Al has 4 O at 1.73–1.74 Å; As has 4 O at 1.67 Å; O–O contacts of 1.21 Å.

The relaxation of S32 on the coarser k-mesh, printed by the script:
step   energy/eV  volume/Å³  force/(eV/Å)  pressure/GPa  cycles
   1  -689.33373   1358.479        0.3244         0.767      22
   2   -689.3286     1343.4        0.3372         0.981      14
   3  -689.39466   1353.219         0.069         0.152      12
   4  -689.39844   1354.462         0.019        -0.031      12

VASP's OSZICAR for S32, on the final 4×3×1 k-mesh:
       N       E                     dE             d eps       ncg     rms          rms(c)
DAV:   1     0.876319801971E+04    0.87632E+04   -0.16636E+05 14745   0.437E+03
DAV:   2     0.170585907496E+04   -0.70573E+04   -0.64033E+04 10860   0.152E+03
DAV:   3    -0.532355151082E+03   -0.22382E+04   -0.21047E+04 12030   0.399E+02
DAV:   4    -0.839046999350E+03   -0.30669E+03   -0.30019E+03 11655   0.163E+02
DAV:   5    -0.856872650369E+03   -0.17826E+02   -0.17646E+02 12480   0.500E+01
DAV:   6    -0.857532974663E+03   -0.66032E+00   -0.65677E+00 12195   0.824E+00    0.503E+01
DAV:   7    -0.703321012559E+03    0.15421E+03   -0.27937E+01 14970   0.302E+01    0.344E+01
DAV:   8    -0.689099312440E+03    0.14222E+02   -0.12133E+02 15060   0.449E+01    0.171E+01
DAV:   9    -0.689093737066E+03    0.55754E-02   -0.94084E+00 12840   0.115E+01    0.124E+01
DAV:  10    -0.689093401822E+03    0.33524E-03   -0.14467E+00 14160   0.654E+00    0.744E+00
DAV:  11    -0.689375430417E+03   -0.28203E+00   -0.96975E-01 11715   0.451E+00    0.143E+00
DAV:  12    -0.689398678657E+03   -0.23248E-01   -0.18687E-01 11295   0.173E+00    0.868E-01
DAV:  13    -0.689399333004E+03   -0.65435E-03   -0.32660E-02 13500   0.749E-01    0.410E-01
DAV:  14    -0.689400552834E+03   -0.12198E-02   -0.71305E-03 13485   0.309E-01    0.248E-01
DAV:  15    -0.689401845197E+03   -0.12924E-02   -0.34555E-03 12090   0.234E-01    0.868E-02
DAV:  16    -0.689401952277E+03   -0.10708E-03   -0.89390E-04 11295   0.113E-01    0.629E-02
DAV:  17    -0.689401901240E+03    0.51038E-04   -0.38664E-04 11415   0.944E-02    0.252E-02
DAV:  18    -0.689401871366E+03    0.29874E-04   -0.14851E-04 10095   0.388E-02    0.204E-02
DAV:  19    -0.689401790561E+03    0.80805E-04   -0.61134E-05  8145   0.421E-02    0.139E-02
DAV:  20    -0.689401715648E+03    0.74913E-04   -0.14359E-04  9180   0.453E-02    0.134E-02
DAV:  21    -0.689401698178E+03    0.17470E-04   -0.10261E-04  8235   0.306E-02
   1 F= -.68940170E+03 E0= -.68940170E+03  d E =-.119270E-24  mag=     8.0000

S15, as DFT relaxed it:
P1; a 5.538, b 9.609, c 23.687, α 91.2, β 90.0, γ 90.0
Al 0.861 0.183 0.466
Al 0.362 0.381 0.015
Al 0.861 0.206 0.872
Al 0.361 0.358 0.609
Al 0.361 0.683 0.465
Al 0.862 0.881 0.016
Al 0.361 0.706 0.873
Al 0.861 0.857 0.608
As 0.361 0.350 0.465
As 0.862 0.213 0.016
As 0.361 0.373 0.871
As 0.861 0.190 0.610
As 0.861 0.849 0.464
As 0.362 0.714 0.017
As 0.861 0.873 0.872
As 0.361 0.690 0.609
Xe 0.362 0.635 0.277
Xe 0.861 0.541 0.143
Xe 0.862 0.333 0.305
Xe 0.362 0.236 0.177
Xe 0.862 0.933 0.202
Xe 0.362 0.025 0.337
Xe 0.361 0.030 0.740
Xe 0.861 0.534 0.740
O 0.361 0.356 0.536
O 0.362 0.045 0.969
O 0.862 0.208 0.945
O 0.617 0.296 0.040
O 0.106 0.297 0.040
O 0.862 0.053 0.041
O 0.606 0.268 0.441
O 0.117 0.267 0.441
O 0.360 0.511 0.440
O 0.861 0.519 0.512
O 0.361 0.377 0.941
O 0.361 0.019 0.511
O 0.861 0.186 0.539
O 0.617 0.273 0.634
O 0.106 0.273 0.634
O 0.861 0.029 0.634
O 0.606 0.290 0.847
O 0.117 0.291 0.847
O 0.361 0.535 0.847
O 0.861 0.542 0.918
O 0.861 0.853 0.535
O 0.862 0.545 0.969
O 0.362 0.711 0.946
O 0.117 0.797 0.041
O 0.606 0.797 0.041
O 0.362 0.552 0.040
O 0.861 0.011 0.440
O 0.616 0.767 0.439
O 0.105 0.767 0.439
O 0.361 0.022 0.562
O 0.862 0.878 0.942
O 0.861 0.521 0.563
O 0.361 0.686 0.538
O 0.117 0.773 0.633
O 0.605 0.774 0.633
O 0.361 0.530 0.634
O 0.106 0.790 0.847
O 0.617 0.790 0.847
O 0.861 0.034 0.847
O 0.361 0.043 0.918
Al has 4 O at 1.73–1.74 Å; As has 4 O at 1.67 Å; O–O contacts of 1.21 Å.

The relaxation of S15 on the coarser k-mesh, printed by the script:
step   energy/eV  volume/Å³  force/(eV/Å)  pressure/GPa  cycles
   1  -689.35669   1330.181        0.3458         0.783      22
   2  -689.35557   1315.484        0.3553         0.996      14
   3  -689.42354    1318.55        0.0931         0.201      16
   4    -689.434   1307.765        0.0729         0.025      16
   5  -689.43958   1298.843        0.0607        -0.078      15
   6  -689.44564   1288.957        0.0619          -0.1      16
   7  -689.45498   1278.682        0.0469        -0.089      16
   8  -689.46932   1268.402        0.0526        -0.067      16
   9  -689.48302    1261.42        0.0896        -0.066      16
  10  -689.49327   1254.578        0.0813         0.013      16
  11  -689.49847   1261.738        0.1265        -0.031      12
  12  -689.50312   1269.435         0.101        -0.089      16
  13  -689.50619   1263.782        0.0873        -0.008      13
  14   -689.5079   1259.158        0.0961         0.028      14
  15  -689.50974   1260.282        0.0425        -0.032      11
  16  -689.51075   1262.567        0.0705          -0.1      10
  17  -689.51198   1260.129        0.0158        -0.041      11

VASP's OSZICAR for S15, on the final 4×3×1 k-mesh:
       N       E                     dE             d eps       ncg     rms          rms(c)
DAV:   1     0.880916181990E+04    0.88092E+04   -0.16654E+05 14835   0.452E+03
DAV:   2     0.173931393830E+04   -0.70698E+04   -0.63991E+04 10575   0.154E+03
DAV:   3    -0.528599083521E+03   -0.22679E+04   -0.21231E+04 11775   0.406E+02
DAV:   4    -0.839712725775E+03   -0.31111E+03   -0.30412E+03 11535   0.166E+02
DAV:   5    -0.857239766066E+03   -0.17527E+02   -0.17335E+02 12420   0.492E+01
DAV:   6    -0.857898264992E+03   -0.65850E+00   -0.65500E+00 12240   0.820E+00    0.502E+01
DAV:   7    -0.703413385285E+03    0.15448E+03   -0.27938E+01 14850   0.302E+01    0.344E+01
DAV:   8    -0.689235029482E+03    0.14178E+02   -0.12048E+02 15090   0.449E+01    0.171E+01
DAV:   9    -0.689220041619E+03    0.14988E-01   -0.93435E+00 12735   0.115E+01    0.124E+01
DAV:  10    -0.689218588858E+03    0.14528E-02   -0.14512E+00 14265   0.656E+00    0.741E+00
DAV:  11    -0.689492958192E+03   -0.27437E+00   -0.94208E-01 12045   0.444E+00    0.143E+00
DAV:  12    -0.689515639490E+03   -0.22681E-01   -0.17354E-01 11325   0.167E+00    0.847E-01
DAV:  13    -0.689516668913E+03   -0.10294E-02   -0.32978E-02 13590   0.729E-01    0.391E-01
DAV:  14    -0.689517777951E+03   -0.11090E-02   -0.69396E-03 13755   0.324E-01    0.240E-01
DAV:  15    -0.689519014157E+03   -0.12362E-02   -0.33630E-03 12030   0.239E-01    0.855E-02
DAV:  16    -0.689519085059E+03   -0.70902E-04   -0.83803E-04 11685   0.115E-01    0.634E-02
DAV:  17    -0.689518992925E+03    0.92135E-04   -0.35981E-04 11790   0.899E-02    0.250E-02
DAV:  18    -0.689518952657E+03    0.40267E-04   -0.13356E-04 10455   0.409E-02    0.193E-02
DAV:  19    -0.689518862962E+03    0.89696E-04   -0.45912E-05  7665   0.467E-02    0.127E-02
DAV:  20    -0.689518794352E+03    0.68610E-04   -0.10928E-04 10080   0.396E-02    0.127E-02
DAV:  21    -0.689518775344E+03    0.19007E-04   -0.57183E-05  8505   0.282E-02
   1 F= -.68951878E+03 E0= -.68951878E+03  d E =-.181287E-22  mag=     8.0000

S14, as DFT relaxed it:
P1; a 5.533, b 9.592, c 25.449, α 98.9, β 96.2, γ 90.0
Al 0.485 0.496 0.965
Al 0.744 0.374 0.490
Al 0.178 0.153 0.355
Al 0.051 0.718 0.101
Al 0.985 0.997 0.965
Al 0.244 0.875 0.490
Al 0.677 0.653 0.355
Al 0.552 0.218 0.100
As 0.984 0.662 0.964
As 0.245 0.209 0.491
As 0.677 0.319 0.353
As 0.552 0.552 0.101
As 0.484 0.162 0.964
As 0.745 0.709 0.491
As 0.177 0.819 0.354
As 0.052 0.052 0.102
Xe 0.907 0.693 0.808
Xe 0.374 0.968 0.742
Xe 0.360 0.407 0.714
Xe 0.828 0.681 0.647
Xe 0.919 0.264 0.833
Xe 0.812 0.110 0.621
Xe 0.615 0.936 0.228
Xe 0.114 0.435 0.228
O 0.016 0.688 0.031
O 0.723 0.024 0.446
O 0.212 0.182 0.424
O 0.012 0.300 0.514
O 0.501 0.300 0.514
O 0.256 0.055 0.514
O 0.218 0.572 0.941
O 0.728 0.572 0.941
O 0.974 0.817 0.942
O 0.506 0.848 0.009
O 0.910 0.228 0.330
O 0.030 0.367 0.057
O 0.520 0.525 0.035
O 0.319 0.643 0.125
O 0.808 0.643 0.125
O 0.564 0.398 0.124
O 0.666 0.473 0.331
O 0.421 0.228 0.330
O 0.710 0.345 0.420
O 0.199 0.504 0.398
O 0.518 0.190 0.031
O 0.222 0.524 0.446
O 0.711 0.684 0.424
O 0.512 0.800 0.514
O 0.001 0.799 0.514
O 0.755 0.555 0.513
O 0.717 0.071 0.941
O 0.229 0.071 0.941
O 0.473 0.316 0.941
O 0.007 0.347 0.009
O 0.210 0.846 0.421
O 0.530 0.867 0.058
O 0.019 0.026 0.035
O 0.819 0.143 0.125
O 0.308 0.143 0.125
O 0.064 0.899 0.125
O 0.410 0.728 0.330
O 0.921 0.728 0.330
O 0.166 0.973 0.331
O 0.699 0.004 0.398
Al has 4 O at 1.73–1.74 Å; As has 4 O at 1.66–1.67 Å; O–O contacts of 1.21 Å.

The relaxation of S14 on the coarser k-mesh, printed by the script:
step   energy/eV  volume/Å³  force/(eV/Å)  pressure/GPa  cycles
   1  -689.35348   1331.845        0.3265          0.78      22
   2  -689.34879   1316.807        0.3385         1.014      14
   3  -689.41421    1326.18        0.0643         0.128      12
   4  -689.41666   1326.727        0.0234        -0.055      11

VASP's OSZICAR for S14, on the final 4×3×1 k-mesh:
       N       E                     dE             d eps       ncg     rms          rms(c)
DAV:   1     0.875625183307E+04    0.87563E+04   -0.16654E+05 14790   0.442E+03
DAV:   2     0.168989711395E+04   -0.70664E+04   -0.64240E+04 10860   0.152E+03
DAV:   3    -0.534919602828E+03   -0.22248E+04   -0.20865E+04 11805   0.400E+02
DAV:   4    -0.839874065238E+03   -0.30495E+03   -0.29820E+03 11730   0.164E+02
DAV:   5    -0.857000812292E+03   -0.17127E+02   -0.16950E+02 12495   0.489E+01
DAV:   6    -0.857622483234E+03   -0.62167E+00   -0.61850E+00 12270   0.793E+00    0.503E+01
DAV:   7    -0.703255391025E+03    0.15437E+03   -0.27878E+01 14955   0.302E+01    0.344E+01
DAV:   8    -0.689118950645E+03    0.14136E+02   -0.12148E+02 15105   0.448E+01    0.171E+01
DAV:   9    -0.689106299486E+03    0.12651E-01   -0.94392E+00 12840   0.116E+01    0.124E+01
DAV:  10    -0.689120121962E+03   -0.13822E-01   -0.14201E+00 14130   0.646E+00    0.737E+00
DAV:  11    -0.689394513819E+03   -0.27439E+00   -0.95043E-01 12015   0.441E+00    0.140E+00
DAV:  12    -0.689417243546E+03   -0.22730E-01   -0.17559E-01 11295   0.166E+00    0.842E-01
DAV:  13    -0.689418167240E+03   -0.92369E-03   -0.32730E-02 13635   0.738E-01    0.393E-01
DAV:  14    -0.689419247200E+03   -0.10800E-02   -0.70825E-03 13710   0.315E-01    0.241E-01
DAV:  15    -0.689420359477E+03   -0.11123E-02   -0.34431E-03 11880   0.238E-01    0.861E-02
DAV:  16    -0.689420397379E+03   -0.37903E-04   -0.87495E-04 11415   0.113E-01    0.634E-02
DAV:  17    -0.689420217036E+03    0.18034E-03   -0.40238E-04 11700   0.945E-02    0.259E-02
DAV:  18    -0.689420139172E+03    0.77864E-04   -0.15162E-04 10365   0.404E-02    0.212E-02
DAV:  19    -0.689419959066E+03    0.18011E-03   -0.87680E-05  9795   0.516E-02    0.153E-02
DAV:  20    -0.689419823934E+03    0.13513E-03   -0.14342E-04 10155   0.501E-02    0.147E-02
DAV:  21    -0.689419794818E+03    0.29116E-04   -0.10336E-04  9120   0.331E-02    0.925E-03
DAV:  22    -0.689419789098E+03    0.57208E-05   -0.34081E-05  8235   0.218E-02
   1 F= -.68941979E+03 E0= -.68941979E+03  d E =-.337945E-30  mag=     8.0000

S12, as DFT relaxed it:
P1; a 5.532, b 9.596, c 25.241, α 98.6, β 96.3, γ 90.0
Al 0.000 0.974 0.517
Al 0.738 0.434 0.991
Al 0.306 0.321 0.127
Al 0.432 0.086 0.381
Al 0.500 0.474 0.517
Al 0.239 0.934 0.991
Al 0.807 0.821 0.128
Al 0.932 0.587 0.381
As 0.500 0.140 0.518
As 0.238 0.267 0.990
As 0.807 0.488 0.128
As 0.932 0.920 0.380
As 0.000 0.641 0.519
As 0.738 0.768 0.990
As 0.307 0.988 0.128
As 0.432 0.420 0.380
Xe 0.580 0.451 0.673
Xe 0.127 0.733 0.769
Xe 0.112 0.173 0.739
Xe 0.672 0.030 0.859
Xe 0.567 0.876 0.649
Xe 0.659 0.455 0.835
Xe 0.869 0.204 0.254
Xe 0.369 0.704 0.254
O 0.467 0.111 0.451
O 0.760 0.118 0.035
O 0.272 0.293 0.057
O 0.470 0.339 0.966
O 0.982 0.339 0.967
O 0.227 0.095 0.967
O 0.268 0.069 0.542
O 0.757 0.070 0.542
O 0.510 0.312 0.540
O 0.978 0.290 0.473
O 0.773 0.460 0.061
O 0.454 0.771 0.425
O 0.965 0.947 0.447
O 0.164 0.992 0.356
O 0.676 0.992 0.356
O 0.920 0.748 0.357
O 0.574 0.416 0.152
O 0.063 0.416 0.152
O 0.818 0.660 0.151
O 0.285 0.637 0.084
O 0.967 0.614 0.451
O 0.261 0.618 0.035
O 0.772 0.797 0.058
O 0.971 0.839 0.967
O 0.481 0.838 0.967
O 0.728 0.596 0.968
O 0.768 0.568 0.542
O 0.257 0.569 0.542
O 0.011 0.813 0.542
O 0.478 0.790 0.474
O 0.273 0.961 0.061
O 0.954 0.270 0.424
O 0.465 0.448 0.447
O 0.665 0.492 0.357
O 0.175 0.492 0.357
O 0.420 0.248 0.357
O 0.075 0.916 0.152
O 0.563 0.916 0.152
O 0.318 0.160 0.152
O 0.785 0.137 0.084
Al has 4 O at 1.73–1.74 Å; As has 4 O at 1.66–1.67 Å; O–O contacts of 1.21 Å.

The relaxation of S12 on the coarser k-mesh, printed by the script:
step   energy/eV  volume/Å³  force/(eV/Å)  pressure/GPa  cycles
   1  -689.36635   1326.015        0.3276         0.787      22
   2  -689.36235   1311.084        0.3362         1.021      14
   3  -689.42835   1319.217        0.0723         0.134      13
   4  -689.43167    1316.91        0.0191        -0.029      13

VASP's OSZICAR for S12, on the final 4×3×1 k-mesh:
       N       E                     dE             d eps       ncg     rms          rms(c)
DAV:   1     0.881928126923E+04    0.88193E+04   -0.16587E+05 14715   0.444E+03
DAV:   2     0.172077347828E+04   -0.70985E+04   -0.64551E+04 10785   0.153E+03
DAV:   3    -0.529447034802E+03   -0.22502E+04   -0.21093E+04 11820   0.403E+02
DAV:   4    -0.839726271543E+03   -0.31028E+03   -0.30342E+03 11670   0.165E+02
DAV:   5    -0.857028871333E+03   -0.17303E+02   -0.17122E+02 12390   0.491E+01
DAV:   6    -0.857687127228E+03   -0.65826E+00   -0.65499E+00 12345   0.829E+00    0.503E+01
DAV:   7    -0.703283130785E+03    0.15440E+03   -0.27921E+01 14925   0.302E+01    0.344E+01
DAV:   8    -0.689142720168E+03    0.14140E+02   -0.12176E+02 15090   0.448E+01    0.171E+01
DAV:   9    -0.689132582897E+03    0.10137E-01   -0.94390E+00 12840   0.116E+01    0.124E+01
DAV:  10    -0.689134345906E+03   -0.17630E-02   -0.14272E+00 13995   0.651E+00    0.742E+00
DAV:  11    -0.689410039429E+03   -0.27569E+00   -0.98094E-01 11775   0.449E+00    0.142E+00
DAV:  12    -0.689432532893E+03   -0.22493E-01   -0.17972E-01 11295   0.169E+00    0.862E-01
DAV:  13    -0.689433156759E+03   -0.62387E-03   -0.33359E-02 13605   0.746E-01    0.395E-01
DAV:  14    -0.689434242618E+03   -0.10859E-02   -0.67604E-03 13515   0.299E-01    0.244E-01
DAV:  15    -0.689435298425E+03   -0.10558E-02   -0.34257E-03 12195   0.240E-01    0.868E-02
DAV:  16    -0.689435332069E+03   -0.33645E-04   -0.92328E-04 11190   0.114E-01    0.642E-02
DAV:  17    -0.689435128765E+03    0.20330E-03   -0.42271E-04 11835   0.100E-01    0.257E-02
DAV:  18    -0.689435051875E+03    0.76889E-04   -0.16357E-04 10365   0.406E-02    0.219E-02
DAV:  19    -0.689434877966E+03    0.17391E-03   -0.76239E-05  9570   0.504E-02    0.156E-02
DAV:  20    -0.689434735474E+03    0.14249E-03   -0.14774E-04 10470   0.565E-02    0.152E-02
DAV:  21    -0.689434707352E+03    0.28122E-04   -0.11043E-04  9045   0.363E-02    0.950E-03
DAV:  22    -0.689434703512E+03    0.38401E-05   -0.38782E-05  8385   0.220E-02
   1 F= -.68943470E+03 E0= -.68943470E+03  d E =-.116711E-31  mag=     8.0000

S139, as DFT relaxed it:
P1; a 5.652, b 13.246, c 14.241, α 86.8, β 89.6, γ 77.7
Al 0.840 0.726 0.089
Al 0.671 0.089 0.882
Al 0.523 0.411 0.036
Al 0.340 0.735 0.869
Al 0.194 0.036 0.097
Al 0.044 0.386 0.822
As 0.226 0.981 0.874
As 0.725 0.973 0.092
As 0.891 0.631 0.878
As 0.374 0.658 0.095
As 0.565 0.342 0.823
As 0.084 0.291 0.035
Xe 0.311 0.830 0.583
Xe 0.171 0.099 0.356
Xe 0.939 0.576 0.590
Xe 0.825 0.823 0.352
Xe 0.121 0.160 0.629
Xe 0.537 0.352 0.492
O 0.640 0.221 0.867
O 0.959 0.991 0.156
O 0.418 0.054 0.834
O 0.409 0.564 0.316
O 0.784 0.856 0.047
O 0.678 0.065 0.004
O 0.471 0.991 0.157
O 0.227 0.971 0.992
O 0.631 0.197 0.218
O 0.945 0.029 0.833
O 0.321 0.864 0.832
O 0.593 0.697 0.153
O 0.088 0.694 0.826
O 0.994 0.421 0.298
O 0.447 0.531 0.082
O 0.333 0.725 0.991
O 0.112 0.689 0.153
O 0.870 0.647 0.994
O 0.466 0.619 0.372
O 0.618 0.668 0.826
O 0.993 0.505 0.870
O 0.309 0.341 0.076
O 0.793 0.370 0.757
O 0.583 0.279 0.255
O 0.123 0.169 0.078
O 0.090 0.292 0.917
O 0.817 0.355 0.074
O 0.519 0.422 0.912
O 0.962 0.484 0.233
O 0.312 0.363 0.757
Al has 4 O at 1.72–1.77 Å; As has 4 O at 1.66–1.69 Å; O–O contacts of 1.21 Å.

The relaxation of S139 on the coarser k-mesh, printed by the script:
step   energy/eV  volume/Å³  force/(eV/Å)  pressure/GPa  cycles
   1  -516.29267   1059.284        0.3675         0.805      26
   2  -516.30301    1041.96        0.3766         1.003      16
   3  -516.35649   1042.623        0.1254        -0.043      13
   4  -516.36057   1043.963        0.0961        -0.165      12
   5   -516.3676   1043.294        0.1095         0.001      11
   6  -516.36641    1040.52        0.0605         0.078      11
   7  -516.37291   1041.151        0.0795         -0.02      11
   8  -516.37257    1040.17        0.0395        -0.008      12

VASP's OSZICAR for S139, on the final 4×2×2 k-mesh:
       N       E                     dE             d eps       ncg     rms          rms(c)
DAV:   1     0.778507578247E+04    0.77851E+04   -0.10752E+05 19056   0.434E+03
DAV:   2     0.178793786328E+04   -0.59971E+04   -0.54947E+04 12200   0.141E+03
DAV:   3    -0.296026457434E+03   -0.20840E+04   -0.19317E+04 15752   0.426E+02
DAV:   4    -0.624834146599E+03   -0.32881E+03   -0.32280E+03 15776   0.187E+02
DAV:   5    -0.640121295866E+03   -0.15287E+02   -0.15095E+02 15744   0.500E+01
DAV:   6    -0.640707319502E+03   -0.58602E+00   -0.58325E+00 16456   0.879E+00    0.428E+01
DAV:   7    -0.525799392378E+03    0.11491E+03   -0.20286E+01 18728   0.290E+01    0.295E+01
DAV:   8    -0.516198765602E+03    0.96006E+01   -0.89464E+01 19216   0.430E+01    0.148E+01
DAV:   9    -0.516106330075E+03    0.92436E-01   -0.67100E+00 16672   0.113E+01    0.104E+01
DAV:  10    -0.516172173673E+03   -0.65844E-01   -0.74037E-01 17632   0.551E+00    0.612E+00
DAV:  11    -0.516383503077E+03   -0.21133E+00   -0.65413E-01 14680   0.449E+00    0.107E+00
DAV:  12    -0.516396951910E+03   -0.13449E-01   -0.14400E-01 14496   0.186E+00    0.701E-01
DAV:  13    -0.516391448982E+03    0.55029E-02   -0.31126E-02 16928   0.915E-01    0.305E-01
DAV:  14    -0.516389565297E+03    0.18837E-02   -0.57504E-03 16472   0.337E-01    0.209E-01
DAV:  15    -0.516383638936E+03    0.59264E-02   -0.67011E-03 16728   0.514E-01    0.142E-01
DAV:  16    -0.516382686716E+03    0.95222E-03   -0.34630E-03 14560   0.203E-01    0.144E-01
DAV:  17    -0.516380525030E+03    0.21617E-02   -0.21028E-03 16000   0.222E-01    0.761E-02
DAV:  18    -0.516378578616E+03    0.19464E-02   -0.23350E-03 14848   0.210E-01    0.973E-02
DAV:  19    -0.516378320927E+03    0.25769E-03   -0.19878E-03 17288   0.257E-01    0.463E-02
DAV:  20    -0.516378487991E+03   -0.16706E-03   -0.79022E-04 16776   0.111E-01    0.352E-02
DAV:  21    -0.516378491337E+03   -0.33453E-05   -0.95067E-05 13672   0.568E-02
   1 F= -.51637849E+03 E0= -.51637849E+03  d E =-.300990E-11  mag=     6.0000

AlAsO4, as DFT relaxed it:
Cmmm; a 5.984, b 6.306, c 2.828, α 90.0, β 90.0, γ 90.0
Al 2c 0.500 0.000 0.500
As 2a 0.000 0.000 0.000
O 4g 0.700 0.000 0.000
O 4j 0.500 0.309 0.500
Al has 6 O at 1.85–1.95 Å; As has 6 O at 1.79–1.86 Å.

The relaxation of AlAsO4 on the coarser k-mesh, printed by the script:
step  energy/eV  volume/Å³  force/(eV/Å)  pressure/GPa  cycles
   1  -57.46881     53.956        0.1357        -1.712       9
   2  -57.47553     53.371        0.0091          0.05      10

VASP's OSZICAR for AlAsO4, on the final 8×5×5 k-mesh:
       N       E                     dE             d eps       ncg     rms          rms(c)
DAV:   1    -0.574761716723E+02   -0.57476E+02   -0.13594E+00  5120   0.119E+01    0.152E+00
DAV:   2    -0.574764474054E+02   -0.27573E-03   -0.52222E-02  6272   0.185E+00    0.128E+00
DAV:   3    -0.574760400807E+02    0.40732E-03   -0.34680E-03  5952   0.459E-01    0.633E-01
DAV:   4    -0.574761016496E+02   -0.61569E-04   -0.70404E-04  6464   0.237E-01    0.380E-02
DAV:   5    -0.574761169200E+02   -0.15270E-04   -0.65316E-05  6496   0.915E-02    0.193E-02
DAV:   6    -0.574761257015E+02   -0.87815E-05   -0.51778E-06  6336   0.227E-02    0.124E-02
DAV:   7    -0.574761332037E+02   -0.75022E-05   -0.90753E-07  4720   0.926E-03    0.156E-03
DAV:   8    -0.574761339074E+02   -0.70375E-06   -0.25453E-07  4128   0.680E-03
   1 F= -.57476134E+02 E0= -.57476134E+02  d E =-.253424E-41

As2O5, as DFT relaxed it:
P212121; a 4.629, b 8.478, c 8.659, α 90.0, β 90.0, γ 90.0
As 4a 0.884 0.033 0.716
As 4a 0.878 0.652 0.098
O 4a 0.053 0.504 0.976
O 4a 0.207 0.725 0.752
O 4a 0.899 0.316 0.456
O 4a 0.134 0.607 0.257
O 4a 0.673 0.478 0.167
As has 4 or 6 O at 1.68–1.85 Å.

The relaxation of As2O5 on the coarser k-mesh, printed by the script:
step   energy/eV  volume/Å³  force/(eV/Å)  pressure/GPa  cycles
   1  -264.61641    344.023        0.0732        -1.025       8
   2   -264.6367    339.854        0.0317        -0.042      11

VASP's OSZICAR for As2O5, on the final 5×3×3 k-mesh:
       N       E                     dE             d eps       ncg     rms          rms(c)
DAV:   1    -0.264625065410E+03   -0.26463E+03   -0.55908E+00  4504   0.177E+01    0.230E+00
DAV:   2    -0.264645007642E+03   -0.19942E-01   -0.47059E-01  4752   0.356E+00    0.119E+00
DAV:   3    -0.264641378134E+03    0.36295E-02   -0.61461E-02  5056   0.156E+00    0.400E-01
DAV:   4    -0.264640689726E+03    0.68841E-03   -0.58072E-03  5152   0.642E-01    0.217E-01
DAV:   5    -0.264640510632E+03    0.17909E-03   -0.18279E-03  6352   0.300E-01    0.298E-02
DAV:   6    -0.264640546265E+03   -0.35634E-04   -0.18953E-04  4216   0.107E-01    0.160E-02
DAV:   7    -0.264640571218E+03   -0.24953E-04   -0.34183E-05  3928   0.387E-02    0.832E-03
DAV:   8    -0.264640570107E+03    0.11104E-05   -0.74913E-06  2496   0.211E-02
   1 F= -.26464057E+03 E0= -.26464057E+03  d E =-.100789E-34
